# Phonons of Si in DFT: La2GaCu10Si5Sb6

Calculated with VASP (r²SCAN+rVV10) and phonopy.

## The displacements

| Run | Atom | Displacement (Å) | Energy above the undisplaced cell (meV) | Restoring force over displacement (eV/Å²) | Electronic steps |
| --- | --- | --- | --- | --- | --- |
| 1 | Si 1 | 0.0107 −0.0160 0.0053 | 2.81 | 14.133 | 7 |
| 2 | Si 1 | −0.0107 0.0160 −0.0053 | 2.75 | 13.672 | 7 |

## The run that the report quotes

```
DAV:   1    -0.347994802805E+03   -0.34799E+03   -0.66204E+00  1992   0.811E+00    0.110E+01
DAV:   2    -0.348005863944E+03   -0.11061E-01   -0.63558E-02  2336   0.761E-01    0.727E+00
DAV:   3    -0.348003700243E+03    0.21637E-02   -0.60591E-03  2144   0.223E-01    0.124E+00
DAV:   4    -0.348004441384E+03   -0.74114E-03   -0.28193E-04  2332   0.517E-02    0.632E-02
DAV:   5    -0.348004437969E+03    0.34146E-05   -0.24766E-05  2192   0.146E-02    0.966E-03
DAV:   6    -0.348004441151E+03   -0.31819E-05   -0.21220E-06  1552   0.400E-03    0.535E-03
DAV:   7    -0.348004440685E+03    0.46625E-06   -0.49833E-07  1240   0.195E-03
   1 F= -.34800444E+03 E0= -.34800444E+03  d E =-.480039E-12
```

```
  FREE ENERGIE OF THE ION-ELECTRON SYSTEM (eV)
  ---------------------------------------------------
  free  energy   TOTEN  =      -348.00444068 eV

  energy  without entropy=     -348.00444068  energy(sigma->0) =     -348.00444068
 POSITION                                       TOTAL-FORCE (eV/Angst)
 -----------------------------------------------------------------------------------
      4.08517     -6.80684     -1.35282        -0.151551      0.224816     -0.080099
     -1.35816     -6.79081     -6.79081        -0.002797      0.002597     -0.000591
     -1.35816     -4.07448     -4.07448        -0.000395      0.000073     -0.000105
      4.07448     -4.07448     -9.50713        -0.001948     -0.003314      0.001394
      4.07448    -12.22345    -12.22345        -0.001602     -0.001318      0.001333
      4.07448     -9.50713     -9.50713         0.000255     -0.000823      0.000278
      1.35816     -9.50713     -6.79081         0.002256      0.004383      0.001401
      1.35816     -6.79081     -4.07448         0.006028      0.008149      0.005108
      1.35816     -4.07448     -1.35816         0.006214     -0.005861     -0.005674
      1.35816     -6.79081    -14.93978         0.000590     -0.000368      0.000238
      1.35816     -4.07448    -12.22345        -0.001297     -0.001434     -0.002495
      6.79081     -9.50713     -6.79081        -0.001028      0.006290      0.000640
      4.07448     -9.50713     -4.07448        -0.006817     -0.000926     -0.003194
      1.35816     -1.35816     -4.07448         0.005124     -0.004742      0.000583
     -1.35816     -4.07448     -9.50713        -0.001255     -0.000737     -0.000890
      1.35816     -6.79081     -9.50713        -0.000070     -0.000243     -0.001283
      1.35816     -4.07448     -6.79081         0.000604     -0.000453      0.000021
      4.07448     -6.79081     -6.79081        -0.000051     -0.000556      0.000518
      4.07448     -4.07448     -4.07448        -0.007641     -0.005873      0.004864
      6.79081     -6.79081     -4.07448         0.002720      0.007584     -0.003037
      2.71632     -8.14897     -2.71632         0.011471     -0.017576      0.006125
      2.71632     -5.43265      0.00000         0.059503     -0.065963     -0.040691
      2.71632     -8.14897    -13.58162         0.002149     -0.002730     -0.001110
      2.71632     -5.43265    -10.86529         0.000229      0.000373     -0.000322
      2.71632     -2.71632     -8.14897        -0.000458      0.000936      0.000161
      2.71632    -10.86529    -10.86529        -0.000558      0.001483     -0.000383
      5.43265     -8.14897     -0.00000         0.087437     -0.092658      0.082531
      0.00000     -8.14897     -5.43265         0.000821     -0.002916      0.001563
     -0.00000     -5.43265     -2.71632        -0.001061      0.000647      0.000044
      5.43265     -5.43265     -8.14897         0.001448     -0.000851      0.002767
     -0.00000     -5.43265    -13.58161         0.002249     -0.001441      0.002562
      5.43265    -10.86529     -8.14897         0.000415     -0.000141      0.000610
     -2.71632     -2.71632     -8.14897         0.001565     -0.002551     -0.001718
     -0.00000     -2.71632     -5.43265        -0.001038     -0.000088     -0.000072
      2.71632     -2.71632     -2.71632         0.000683     -0.000068     -0.000725
      5.43265     -5.43265     -2.71632        -0.012138     -0.041745      0.029974
     -0.00000     -5.43265     -8.14897         0.000292     -0.000850      0.000299
      2.71632     -8.14897     -8.14897        -0.000106      0.000870     -0.001223
      2.71632     -5.43265     -5.43265        -0.000277      0.000524     -0.000567
      5.43265     -8.14897     -5.43265         0.000037     -0.002497      0.001164
 -----------------------------------------------------------------------------------
    total drift:                                0.000012     -0.000025      0.000018
```

## Frequencies at the wave vectors that the supercell holds, in THz

(0.100, 0.450, 0.150): 3.96 4.77 9.20 13.25 14.65 14.79

(0.000, 0.500, −0.500): 4.56 4.56 12.49 12.49 13.96 13.96

(0.400, 0.300, 0.100): 4.67 4.93 8.44 13.74 14.34 14.55

(−0.200, −0.400, 0.200): 5.72 6.32 9.82 11.98 14.16 14.28

(0.500, 0.250, −0.250): 6.39 6.39 10.77 10.77 14.13 14.13
